# A search for the easiest hydrolysis for S1: NaCr3Cl8O

Its self-consistent runs, the preliminary ones and those for corrections included. Energies and band edges depend on the cutoff and k-points, and different programs and functionals share no zero
| Program | Functional | Cutoff (eV) | Cell | Å³/atom | k-points | Energy (eV) | Pressure (GPa) | Largest force (eV/Å) |
| --- | --- | --- | --- | --- | --- | --- | --- | --- |
| VASP | r2scan+rvv10 (spin) | 500 | Cr2Cl6 | 23.656 | 5 | −79.96390 |  | 0.0427 |
| VASP | r2scan+rvv10 (spin) | 600 | Cr2Cl6 | 22.090 | 5 | −80.05517 | 0.006 | 0.0027 |
| VASP | r2scan+rvv10 | 500 | Cr2Cl6 | 22.090 | 5 | −74.74173 |  | 0.5082 |
| VASP | r2scan+rvv10 (spin) | 500 | Cr2Cl6 | 22.090 | 5 | −80.00688 |  | 0.0051 |
| VASP | r2scan+rvv10 (spin) | 500 | Cr2Cl6 | 22.090 | 5 | −79.98528 |  | 0.0213 |
| VASP | r2scan+rvv10 (spin) | 500 | Cr4Cl12 | 22.090 | 4 | −160.01402 |  | 0.0095 |
| VASP | r2scan+rvv10 (spin) | 500 | Cr2Cl6 | 22.090 | 8 | −80.00794 |  | 0.0037 |
| VASP | r2scan+rvv10 (spin) | 500 | Cr4Cl12 | 22.090 | 4 | −159.97103 |  | 0.0204 |
| VASP | r2scan+rvv10 (spin) | 600 | Cr2Cl6 | 22.090 | 23 | −80.05476 | 0.098 | 0.0023 |
| VASP | r2scan+rvv10 (spin) | 500 | Na1Cl1 | 21.943 | 10 | −13.30872 |  | 0.0000 |
| VASP | r2scan+rvv10 | 600 | Na1Cl1 | 21.407 | 8 | −13.31157 | 0.001 | 0.0000 |
| VASP | r2scan+rvv10 | 600 | Na1Cl1 | 21.407 | 22 | −13.31332 | 0.087 | 0.0000 |
| VASP | r2scan+rvv10 (spin) | 500 | Cr4O6 | 9.773 | 13 | −125.14555 |  | 0.0436 |
| VASP | r2scan+rvv10 (spin) | 600 | Cr4O6 | 9.686 | 10 | −125.20748 | 0.102 | 0.0005 |
| VASP | r2scan+rvv10 | 500 | Cr4O6 | 9.686 | 13 | −117.00098 |  | 1.2994 |
| VASP | r2scan+rvv10 (spin) | 500 | Cr4O6 | 9.686 | 13 | −125.14691 |  | 0.0029 |
| VASP | r2scan+rvv10 (spin) | 500 | Cr4O6 | 9.686 | 13 | −125.13954 |  | 0.4577 |
| VASP | r2scan+rvv10 (spin) | 500 | Cr4O6 | 9.686 | 13 | −125.25606 |  | 0.2017 |
| VASP | r2scan+rvv10 (spin) | 500 | Cr4O6 | 9.686 | 13 | −125.39213 |  | 0.3998 |
| VASP | r2scan+rvv10 (spin) | 500 | Cr8O12 | 9.686 | 16 | −250.62409 |  | 0.5019 |
| VASP | r2scan+rvv10 (spin) | 600 | Cr4O6 | 9.569 | 10 | −125.51719 | 0.011 | 0.0075 |
| VASP | r2scan+rvv10 (spin) | 600 | Cr8O12 | 9.587 | 8 | −250.88161 | 0.012 | 0.0080 |
| VASP | r2scan+rvv10 | 600 | O1H2 | 650.000 | 1 | −15.06425 | −0.002 | 0.0013 |
| VASP | r2scan+rvv10 | 600 | O1H2 | 650.000 | 1 | −15.06427 | −0.002 | 0.0012 |
| VASP | r2scan+rvv10 | 600 | Cl1H1 | 975.000 | 1 | −10.09776 | −0.000 | 0.0006 |
| VASP | r2scan+rvv10 | 600 | Cl1H1 | 975.000 | 1 | −10.09773 | −0.000 | 0.0006 |
| VASP | r2scan+rvv10 (spin) | 500 | Cr2H2O4 | 7.814 | 24 | −78.69890 |  | 0.1107 |
| VASP | r2scan+rvv10 (spin) | 600 | Cr2H2O4 | 7.763 | 16 | −78.73051 | −0.049 | 0.0041 |
| VASP | r2scan+rvv10 | 500 | Cr2H2O4 | 7.763 | 20 | −74.07657 |  | 1.1776 |
| VASP | r2scan+rvv10 (spin) | 500 | Cr2H2O4 | 7.763 | 20 | −78.69862 |  | 0.0339 |
| VASP | r2scan+rvv10 (spin) | 500 | Cr2H2O4 | 7.763 | 20 | −78.67345 |  | 0.1104 |
| VASP | r2scan+rvv10 (spin) | 500 | Cr4H4O8 | 7.763 | 15 | −157.43965 |  | 0.1566 |
| VASP | r2scan+rvv10 (spin) | 500 | Cr2H2O4 | 7.763 | 23 | −78.70012 |  | 0.0332 |
| VASP | r2scan+rvv10 (spin) | 500 | Cr4H4O8 | 7.763 | 15 | −157.39250 |  | 0.0497 |
| VASP | r2scan+rvv10 (spin) | 500 | Cr4H4O8 | 7.763 | 14 | −157.41768 |  | 0.1583 |
| VASP | r2scan+rvv10 (spin) | 500 | Cr4H4O8 | 7.763 | 16 | −157.38554 |  | 0.1020 |
| VASP | r2scan+rvv10 (spin) | 600 | Cr4H4O8 | 7.716 | 15 | −157.52761 | 0.095 | 0.0045 |
| VASP | r2scan+rvv10 (spin) | 500 | Cr2Cl6 | 23.791 | 10 | −79.95654 |  | 0.0726 |
| VASP | r2scan+rvv10 (spin) | 600 | Cr2Cl6 | 22.180 | 10 | −80.05294 | 0.008 | 0.0050 |
| VASP | r2scan+rvv10 | 500 | Cr2Cl6 | 22.180 | 10 | −74.76013 |  | 0.4716 |
| VASP | r2scan+rvv10 (spin) | 500 | Cr2Cl6 | 22.180 | 10 | −80.00566 |  | 0.0052 |
| VASP | r2scan+rvv10 (spin) | 500 | Cr2Cl6 | 22.180 | 10 | −79.98527 |  | 0.0255 |
| VASP | r2scan+rvv10 (spin) | 500 | Cr4Cl12 | 22.180 | 6 | −159.99714 |  | 0.0337 |
| VASP | r2scan+rvv10 (spin) | 500 | Cr2Cl6 | 22.180 | 11 | −80.00527 |  | 0.0060 |
| VASP | r2scan+rvv10 (spin) | 500 | Cr4Cl12 | 22.180 | 6 | −159.97905 |  | 0.0305 |
| VASP | r2scan+rvv10 (spin) | 500 | Cr4Cl12 | 22.180 | 6 | −160.00964 |  | 0.0102 |
| VASP | r2scan+rvv10 (spin) | 600 | Cr2Cl6 | 22.180 | 39 | −80.05272 | 0.092 | 0.0057 |
